# Phonons of F2-1 in DFT: Sn4B6Pb5O18

Calculated with VASP (r²SCAN+rVV10) and phonopy.

## The displacements

| Run | Atom | Displacement (Å) | Energy above the undisplaced cell (meV) | Restoring force over displacement (eV/Å²) | Electronic steps |
| --- | --- | --- | --- | --- | --- |
| 1 | B 1 | 0.0062 −0.0190 −0.0001 | 5.01 | 25.278 | 13 |
| 2 | B 1 | −0.0200 0.0000 0.0000 | 9.28 | 45.708 | 13 |
| 3 | B 1 | −0.0037 −0.0035 −0.0193 | 8.60 | 43.760 | 14 |
| 4 | B 3 | 0.0062 −0.0190 −0.0001 | 4.05 | 19.785 | 13 |
| 5 | B 3 | −0.0200 0.0000 0.0000 | 9.08 | 46.399 | 13 |
| 6 | B 3 | −0.0037 −0.0035 −0.0193 | 9.44 | 46.880 | 13 |
| 7 | B 5 | 0.0062 −0.0190 −0.0001 | 4.69 | 23.788 | 14 |
| 8 | B 5 | −0.0200 0.0000 0.0000 | 8.97 | 43.948 | 14 |
| 9 | B 5 | −0.0037 −0.0035 −0.0193 | 9.23 | 46.549 | 13 |
| 10 | B 7 | 0.0062 −0.0190 −0.0001 | 3.37 | 17.217 | 13 |
| 11 | B 7 | −0.0200 0.0000 0.0000 | 9.73 | 48.138 | 14 |
| 12 | B 7 | −0.0037 −0.0035 −0.0193 | 8.87 | 44.292 | 13 |
| 13 | B 9 | 0.0062 −0.0190 −0.0001 | 4.26 | 21.043 | 14 |
| 14 | B 9 | −0.0200 0.0000 0.0000 | 8.90 | 44.290 | 13 |
| 15 | B 9 | −0.0037 −0.0035 −0.0193 | 9.17 | 45.628 | 13 |
| 16 | B 11 | 0.0062 −0.0190 −0.0001 | 4.06 | 20.476 | 14 |
| 17 | B 11 | −0.0200 0.0000 0.0000 | 9.17 | 46.691 | 13 |
| 18 | B 11 | −0.0037 −0.0035 −0.0193 | 9.29 | 46.664 | 13 |
| 19 | O 13 | 0.0062 −0.0190 −0.0001 | 2.60 | 14.070 | 13 |
| 20 | O 13 | −0.0200 0.0000 0.0000 | 3.13 | 15.255 | 13 |
| 21 | O 13 | −0.0037 −0.0035 −0.0193 | 5.17 | 26.675 | 14 |
| 22 | O 15 | 0.0062 −0.0190 −0.0001 | 1.82 | 8.728 | 13 |
| 23 | O 15 | −0.0200 0.0000 0.0000 | 2.60 | 12.843 | 13 |
| 24 | O 15 | −0.0037 −0.0035 −0.0193 | 6.07 | 29.281 | 14 |
| 25 | O 17 | 0.0062 −0.0190 −0.0001 | 2.22 | 10.471 | 13 |
| 26 | O 17 | −0.0200 0.0000 0.0000 | 4.21 | 20.705 | 13 |
| 27 | O 17 | −0.0037 −0.0035 −0.0193 | 6.24 | 30.616 | 13 |
| 28 | O 19 | 0.0062 −0.0190 −0.0001 | 2.16 | 11.028 | 13 |
| 29 | O 19 | −0.0200 0.0000 0.0000 | 7.24 | 37.964 | 14 |
| 30 | O 19 | −0.0037 −0.0035 −0.0193 | 1.99 | 9.802 | 14 |
| 31 | O 21 | 0.0062 −0.0190 −0.0001 | 1.90 | 8.840 | 13 |
| 32 | O 21 | −0.0200 0.0000 0.0000 | 7.16 | 34.667 | 14 |
| 33 | O 21 | −0.0037 −0.0035 −0.0193 | 2.09 | 10.602 | 14 |
| 34 | O 23 | 0.0062 −0.0190 −0.0001 | 2.00 | 9.164 | 13 |
| 35 | O 23 | −0.0200 0.0000 0.0000 | 5.11 | 25.598 | 14 |
| 36 | O 23 | −0.0037 −0.0035 −0.0193 | 6.67 | 33.416 | 14 |
| 37 | O 25 | 0.0062 −0.0190 −0.0001 | 1.95 | 10.198 | 13 |
| 38 | O 25 | −0.0200 0.0000 0.0000 | 2.82 | 13.483 | 14 |
| 39 | O 25 | −0.0037 −0.0035 −0.0193 | 6.30 | 32.080 | 13 |
| 40 | O 27 | 0.0062 −0.0190 −0.0001 | 1.45 | 7.019 | 13 |
| 41 | O 27 | −0.0200 0.0000 0.0000 | 2.26 | 10.907 | 15 |
| 42 | O 27 | −0.0037 −0.0035 −0.0193 | 6.32 | 31.338 | 13 |
| 43 | O 29 | 0.0062 −0.0190 −0.0001 | 1.58 | 7.915 | 14 |
| 44 | O 29 | −0.0200 0.0000 0.0000 | 7.70 | 39.982 | 13 |
| 45 | O 29 | −0.0037 −0.0035 −0.0193 | 1.83 | 9.030 | 13 |
| 46 | O 31 | 0.0062 −0.0190 −0.0001 | 1.80 | 9.698 | 14 |
| 47 | O 31 | −0.0200 0.0000 0.0000 | 4.45 | 22.196 | 14 |
| 48 | O 31 | −0.0037 −0.0035 −0.0193 | 5.74 | 27.505 | 14 |
| 49 | O 33 | 0.0062 −0.0190 −0.0001 | 1.52 | 7.375 | 13 |
| 50 | O 33 | −0.0200 0.0000 0.0000 | 7.16 | 34.450 | 14 |
| 51 | O 33 | −0.0037 −0.0035 −0.0193 | 2.28 | 11.822 | 13 |
| 52 | O 35 | 0.0062 −0.0190 −0.0001 | 1.80 | 8.752 | 14 |
| 53 | O 35 | −0.0200 0.0000 0.0000 | 4.39 | 22.943 | 13 |
| 54 | O 35 | −0.0037 −0.0035 −0.0193 | 6.66 | 34.523 | 14 |
| 55 | O 37 | 0.0062 −0.0190 −0.0001 | 1.48 | 7.766 | 14 |
| 56 | O 37 | −0.0200 0.0000 0.0000 | 2.69 | 13.023 | 13 |
| 57 | O 37 | −0.0037 −0.0035 −0.0193 | 6.54 | 34.280 | 14 |
| 58 | O 39 | 0.0062 −0.0190 −0.0001 | 1.63 | 7.346 | 14 |
| 59 | O 39 | −0.0200 0.0000 0.0000 | 2.37 | 12.247 | 13 |
| 60 | O 39 | −0.0037 −0.0035 −0.0193 | 6.14 | 30.589 | 13 |
| 61 | O 41 | 0.0062 −0.0190 −0.0001 | 1.89 | 9.789 | 13 |
| 62 | O 41 | −0.0200 0.0000 0.0000 | 7.60 | 39.649 | 13 |
| 63 | O 41 | −0.0037 −0.0035 −0.0193 | 2.19 | 10.531 | 13 |
| 64 | O 43 | 0.0062 −0.0190 −0.0001 | 2.24 | 11.326 | 14 |
| 65 | O 43 | −0.0200 0.0000 0.0000 | 3.68 | 17.758 | 14 |
| 66 | O 43 | −0.0037 −0.0035 −0.0193 | 6.37 | 30.738 | 14 |
| 67 | O 45 | 0.0062 −0.0190 −0.0001 | 0.67 | 2.952 | 13 |
| 68 | O 45 | −0.0200 0.0000 0.0000 | 7.18 | 36.703 | 14 |
| 69 | O 45 | −0.0037 −0.0035 −0.0193 | 1.82 | 9.209 | 13 |
| 70 | O 47 | 0.0062 −0.0190 −0.0001 | 1.90 | 8.588 | 13 |
| 71 | O 47 | −0.0200 0.0000 0.0000 | 4.72 | 24.144 | 14 |
| 72 | O 47 | −0.0037 −0.0035 −0.0193 | 5.76 | 29.454 | 13 |
| 73 | Sn 49 | 0.0062 −0.0190 −0.0001 | 2.73 | 15.362 | 14 |
| 74 | Sn 49 | −0.0200 0.0000 0.0000 | 2.83 | 13.961 | 14 |
| 75 | Sn 49 | −0.0037 −0.0035 −0.0193 | 2.30 | 11.965 | 15 |
| 76 | Sn 51 | 0.0062 −0.0190 −0.0001 | 2.62 | 15.257 | 13 |
| 77 | Sn 51 | −0.0200 0.0000 0.0000 | 2.88 | 13.695 | 14 |
| 78 | Sn 51 | −0.0037 −0.0035 −0.0193 | 2.54 | 12.586 | 14 |
| 79 | Sn 53 | 0.0062 −0.0190 −0.0001 | 3.12 | 15.293 | 13 |
| 80 | Sn 53 | −0.0200 0.0000 0.0000 | 2.40 | 11.449 | 14 |
| 81 | Sn 53 | −0.0037 −0.0035 −0.0193 | 2.54 | 12.303 | 15 |
| 82 | Sn 55 | 0.0062 −0.0190 −0.0001 | 2.67 | 14.340 | 14 |
| 83 | Sn 55 | −0.0200 0.0000 0.0000 | 2.39 | 11.612 | 13 |
| 84 | Sn 55 | −0.0037 −0.0035 −0.0193 | 2.51 | 12.662 | 14 |
| 85 | Pb 57 | 0.0062 −0.0190 −0.0001 | 2.84 | 12.212 | 14 |
| 86 | Pb 57 | −0.0200 0.0000 0.0000 | 1.68 | 8.800 | 14 |
| 87 | Pb 57 | −0.0037 −0.0035 −0.0193 | 1.88 | 9.012 | 14 |
| 88 | Pb 59 | 0.0062 −0.0190 −0.0001 | 0.92 | 4.844 | 14 |
| 89 | Pb 59 | −0.0200 0.0000 0.0000 | 1.05 | 5.170 | 13 |
| 90 | Pb 59 | −0.0037 −0.0035 −0.0193 | 1.08 | 5.316 | 14 |
| 91 | Pb 61 | 0.0062 −0.0190 −0.0001 | 1.18 | 6.063 | 14 |
| 92 | Pb 61 | −0.0200 0.0000 0.0000 | 1.15 | 5.377 | 14 |
| 93 | Pb 61 | −0.0037 −0.0035 −0.0193 | 1.36 | 6.416 | 13 |
| 94 | Pb 63 | 0.0062 −0.0190 −0.0001 | 2.65 | 11.797 | 13 |
| 95 | Pb 63 | −0.0200 0.0000 0.0000 | 1.66 | 8.944 | 13 |
| 96 | Pb 63 | −0.0037 −0.0035 −0.0193 | 1.81 | 8.684 | 14 |
| 97 | Pb 65 | 0.0062 −0.0190 −0.0001 | 1.20 | 6.218 | 14 |
| 98 | Pb 65 | −0.0200 0.0000 0.0000 | 1.23 | 5.976 | 14 |
| 99 | Pb 65 | −0.0037 −0.0035 −0.0193 | 1.18 | 6.278 | 14 |
| 100 | B 1 | −0.0062 0.0190 0.0001 | 5.19 | 25.735 | 14 |
| 101 | B 1 | 0.0200 −0.0000 −0.0000 | 9.69 | 49.181 | 13 |
| 102 | B 1 | 0.0037 0.0035 0.0193 | 8.52 | 41.892 | 13 |
| 103 | B 3 | −0.0062 0.0190 0.0001 | 3.88 | 19.862 | 13 |
| 104 | B 3 | 0.0200 −0.0000 −0.0000 | 8.79 | 42.990 | 13 |
| 105 | B 3 | 0.0037 0.0035 0.0193 | 9.51 | 47.944 | 15 |
| 106 | B 5 | −0.0062 0.0190 0.0001 | 4.80 | 23.640 | 14 |
| 107 | B 5 | 0.0200 −0.0000 −0.0000 | 9.26 | 47.263 | 14 |
| 108 | B 5 | 0.0037 0.0035 0.0193 | 9.13 | 45.318 | 13 |
| 109 | B 7 | −0.0062 0.0190 0.0001 | 3.50 | 17.152 | 14 |
| 110 | B 7 | 0.0200 −0.0000 −0.0000 | 8.96 | 45.349 | 14 |
| 111 | B 7 | 0.0037 0.0035 0.0193 | 8.76 | 43.876 | 14 |
| 112 | B 9 | −0.0062 0.0190 0.0001 | 4.15 | 21.015 | 14 |
| 113 | B 9 | 0.0200 −0.0000 −0.0000 | 9.45 | 47.511 | 14 |
| 114 | B 9 | 0.0037 0.0035 0.0193 | 9.06 | 45.582 | 14 |
| 115 | B 11 | −0.0062 0.0190 0.0001 | 4.17 | 20.677 | 13 |
| 116 | B 11 | 0.0200 −0.0000 −0.0000 | 8.86 | 43.469 | 14 |
| 117 | B 11 | 0.0037 0.0035 0.0193 | 9.49 | 47.303 | 13 |
| 118 | O 13 | −0.0062 0.0190 0.0001 | 2.99 | 13.888 | 14 |
| 119 | O 13 | 0.0200 −0.0000 −0.0000 | 3.03 | 15.542 | 13 |
| 120 | O 13 | 0.0037 0.0035 0.0193 | 5.31 | 25.721 | 13 |
| 121 | O 15 | −0.0062 0.0190 0.0001 | 1.57 | 8.235 | 14 |
| 122 | O 15 | 0.0200 −0.0000 −0.0000 | 2.55 | 12.910 | 14 |
| 123 | O 15 | 0.0037 0.0035 0.0193 | 5.97 | 30.943 | 14 |
| 124 | O 17 | −0.0062 0.0190 0.0001 | 1.99 | 10.554 | 13 |
| 125 | O 17 | 0.0200 −0.0000 −0.0000 | 4.10 | 20.841 | 14 |
| 126 | O 17 | 0.0037 0.0035 0.0193 | 6.63 | 33.767 | 14 |
| 127 | O 19 | −0.0062 0.0190 0.0001 | 2.23 | 10.924 | 13 |
| 128 | O 19 | 0.0200 −0.0000 −0.0000 | 7.15 | 34.074 | 14 |
| 129 | O 19 | 0.0037 0.0035 0.0193 | 1.95 | 9.890 | 13 |
| 130 | O 21 | −0.0062 0.0190 0.0001 | 1.67 | 9.026 | 14 |
| 131 | O 21 | 0.0200 −0.0000 −0.0000 | 7.46 | 38.484 | 13 |
| 132 | O 21 | 0.0037 0.0035 0.0193 | 2.15 | 10.585 | 13 |
| 133 | O 23 | −0.0062 0.0190 0.0001 | 1.62 | 8.939 | 13 |
| 134 | O 23 | 0.0200 −0.0000 −0.0000 | 5.13 | 25.608 | 14 |
| 135 | O 23 | 0.0037 0.0035 0.0193 | 6.11 | 30.540 | 13 |
| 136 | O 25 | −0.0062 0.0190 0.0001 | 2.18 | 10.472 | 14 |
| 137 | O 25 | 0.0200 −0.0000 −0.0000 | 2.57 | 13.491 | 13 |
| 138 | O 25 | 0.0037 0.0035 0.0193 | 6.25 | 30.720 | 13 |
| 139 | O 27 | −0.0062 0.0190 0.0001 | 1.29 | 6.715 | 13 |
| 140 | O 27 | 0.0200 −0.0000 −0.0000 | 2.16 | 11.164 | 14 |
| 141 | O 27 | 0.0037 0.0035 0.0193 | 6.63 | 33.515 | 13 |
| 142 | O 29 | −0.0062 0.0190 0.0001 | 1.52 | 7.581 | 14 |
| 143 | O 29 | 0.0200 −0.0000 −0.0000 | 7.51 | 36.162 | 13 |
| 144 | O 29 | 0.0037 0.0035 0.0193 | 1.81 | 9.150 | 13 |
| 145 | O 31 | −0.0062 0.0190 0.0001 | 2.13 | 10.016 | 13 |
| 146 | O 31 | 0.0200 −0.0000 −0.0000 | 4.50 | 22.538 | 14 |
| 147 | O 31 | 0.0037 0.0035 0.0193 | 5.76 | 30.054 | 13 |
| 148 | O 33 | −0.0062 0.0190 0.0001 | 1.48 | 7.646 | 14 |
| 149 | O 33 | 0.0200 −0.0000 −0.0000 | 7.37 | 38.308 | 14 |
| 150 | O 33 | 0.0037 0.0035 0.0193 | 2.43 | 11.779 | 13 |
| 151 | O 35 | −0.0062 0.0190 0.0001 | 1.65 | 8.466 | 14 |
| 152 | O 35 | 0.0200 −0.0000 −0.0000 | 4.82 | 23.084 | 13 |
| 153 | O 35 | 0.0037 0.0035 0.0193 | 6.52 | 31.412 | 13 |
| 154 | O 37 | −0.0062 0.0190 0.0001 | 1.67 | 7.960 | 13 |
| 155 | O 37 | 0.0200 −0.0000 −0.0000 | 2.50 | 12.900 | 13 |
| 156 | O 37 | 0.0037 0.0035 0.0193 | 6.74 | 32.162 | 13 |
| 157 | O 39 | −0.0062 0.0190 0.0001 | 1.23 | 6.985 | 13 |
| 158 | O 39 | 0.0200 −0.0000 −0.0000 | 2.56 | 12.409 | 13 |
| 159 | O 39 | 0.0037 0.0035 0.0193 | 6.42 | 32.246 | 14 |
| 160 | O 41 | −0.0062 0.0190 0.0001 | 1.98 | 9.586 | 14 |
| 161 | O 41 | 0.0200 −0.0000 −0.0000 | 7.41 | 35.519 | 14 |
| 162 | O 41 | 0.0037 0.0035 0.0193 | 2.08 | 10.804 | 13 |
| 163 | O 43 | −0.0062 0.0190 0.0001 | 2.31 | 11.426 | 13 |
| 164 | O 43 | 0.0200 −0.0000 −0.0000 | 3.45 | 17.876 | 13 |
| 165 | O 43 | 0.0037 0.0035 0.0193 | 6.52 | 33.765 | 13 |
| 166 | O 45 | −0.0062 0.0190 0.0001 | 0.56 | 3.202 | 13 |
| 167 | O 45 | 0.0200 −0.0000 −0.0000 | 8.19 | 40.269 | 13 |
| 168 | O 45 | 0.0037 0.0035 0.0193 | 1.84 | 9.149 | 14 |
| 169 | O 47 | −0.0062 0.0190 0.0001 | 1.47 | 8.232 | 13 |
| 170 | O 47 | 0.0200 −0.0000 −0.0000 | 4.77 | 23.313 | 13 |
| 171 | O 47 | 0.0037 0.0035 0.0193 | 5.57 | 27.190 | 14 |
| 172 | Sn 49 | −0.0062 0.0190 0.0001 | 3.56 | 15.952 | 13 |
| 173 | Sn 49 | 0.0200 −0.0000 −0.0000 | 2.59 | 13.202 | 13 |
| 174 | Sn 49 | 0.0037 0.0035 0.0193 | 2.49 | 11.986 | 14 |
| 175 | Sn 51 | −0.0062 0.0190 0.0001 | 3.67 | 16.136 | 13 |
| 176 | Sn 51 | 0.0200 −0.0000 −0.0000 | 2.45 | 12.993 | 14 |
| 177 | Sn 51 | 0.0037 0.0035 0.0193 | 2.63 | 13.191 | 13 |
| 178 | Sn 53 | −0.0062 0.0190 0.0001 | 2.92 | 14.758 | 13 |
| 179 | Sn 53 | 0.0200 −0.0000 −0.0000 | 2.26 | 11.839 | 13 |
| 180 | Sn 53 | 0.0037 0.0035 0.0193 | 2.21 | 11.471 | 14 |
| 181 | Sn 55 | −0.0062 0.0190 0.0001 | 3.15 | 14.752 | 13 |
| 182 | Sn 55 | 0.0200 −0.0000 −0.0000 | 2.26 | 11.593 | 14 |
| 183 | Sn 55 | 0.0037 0.0035 0.0193 | 2.70 | 13.364 | 14 |
| 184 | Pb 57 | −0.0062 0.0190 0.0001 | 1.96 | 11.739 | 14 |
| 185 | Pb 57 | 0.0200 −0.0000 −0.0000 | 1.91 | 9.162 | 14 |
| 186 | Pb 57 | 0.0037 0.0035 0.0193 | 1.62 | 8.495 | 14 |
| 187 | Pb 59 | −0.0062 0.0190 0.0001 | 1.03 | 4.946 | 14 |
| 188 | Pb 59 | 0.0200 −0.0000 −0.0000 | 1.01 | 5.154 | 14 |
| 189 | Pb 59 | 0.0037 0.0035 0.0193 | 1.05 | 5.357 | 14 |
| 190 | Pb 61 | −0.0062 0.0190 0.0001 | 1.27 | 6.216 | 13 |
| 191 | Pb 61 | 0.0200 −0.0000 −0.0000 | 1.00 | 5.390 | 13 |
| 192 | Pb 61 | 0.0037 0.0035 0.0193 | 1.24 | 6.638 | 14 |
| 193 | Pb 63 | −0.0062 0.0190 0.0001 | 1.98 | 11.318 | 14 |
| 194 | Pb 63 | 0.0200 −0.0000 −0.0000 | 1.96 | 9.174 | 14 |
| 195 | Pb 63 | 0.0037 0.0035 0.0193 | 1.56 | 8.157 | 13 |
| 196 | Pb 65 | −0.0062 0.0190 0.0001 | 1.32 | 6.347 | 14 |
| 197 | Pb 65 | 0.0200 −0.0000 −0.0000 | 1.15 | 5.890 | 13 |
| 198 | Pb 65 | 0.0037 0.0035 0.0193 | 1.29 | 6.102 | 13 |

## The run that the report quotes

```
DAV:   7    -0.117302796425E+04   -0.23292E-03   -0.31368E-03 10160   0.449E-01    0.454E-02
DAV:   8    -0.117302778630E+04    0.17795E-03   -0.69422E-04 10128   0.188E-01    0.357E-02
DAV:   9    -0.117302767936E+04    0.10694E-03   -0.22885E-04  8280   0.154E-01    0.190E-02
DAV:  10    -0.117302763495E+04    0.44410E-04   -0.85196E-05  8608   0.966E-02    0.781E-03
DAV:  11    -0.117302761390E+04    0.21047E-04   -0.23526E-05  6312   0.351E-02    0.325E-03
DAV:  12    -0.117302759650E+04    0.17403E-04   -0.65486E-06  5128   0.239E-02    0.182E-03
DAV:  13    -0.117302759738E+04   -0.88316E-06   -0.21031E-06  4320   0.220E-02
   1 F= -.11730276E+04 E0= -.11730276E+04  d E =-.946697E-31
```

```
  FREE ENERGIE OF THE ION-ELECTRON SYSTEM (eV)
  ---------------------------------------------------
  free  energy   TOTEN  =     -1173.02759738 eV

  energy  without entropy=    -1173.02759738  energy(sigma->0) =    -1173.02759738
 POSITION                                       TOTAL-FORCE (eV/Angst)
 -----------------------------------------------------------------------------------
     -4.55272     -7.57464     -5.88631        -0.982232      0.064954     -0.006506
      0.47308     -7.58184     -5.88866         0.020990     -0.002700     -0.000488
     -4.81884     -2.76282     -6.70322        -0.006096     -0.002403     -0.003466
     -9.86464     -2.75559     -6.70086         0.003203      0.006803      0.005043
     -7.19459     -6.66362     -1.60610         0.009091     -0.002902     -0.003296
     -2.14879     -6.67085     -1.60845         0.003266     -0.001503      0.000844
     -2.12368     -1.98702     -2.42676         0.014582      0.001052      0.000654
     -7.16948     -1.97979     -2.42440         0.006922      0.001142      0.001341
     -7.23234     -8.20822    -10.19296        -0.002252      0.002171      0.007120
     -2.18654     -8.21545    -10.19532         0.000540     -0.001441     -0.006331
     -7.15907     -3.71654    -10.92507         0.000582     -0.003111     -0.000703
     -2.11327     -3.72377    -10.92743        -0.005001     -0.001879     -0.003980
     -5.28635     -7.03033     -4.84816         0.203146     -0.074252     -0.142247
     -0.24055     -7.03756     -4.85052        -0.008007     -0.012378     -0.006627
     -4.25446     -2.88369     -7.95299         0.002011      0.007305      0.010540
     -9.30025     -2.87646     -7.95063         0.000599      0.002743      0.003665
     -2.91416     -6.83225     -2.73855         0.010543     -0.000645     -0.006172
     -7.95995     -6.82502     -2.73619        -0.002235      0.010967     -0.001519
     -5.84076     -6.89106     -1.69489        -0.013931     -0.007051      0.010336
     -0.79496     -6.89829     -1.69725        -0.009700     -0.007836      0.002694
     -3.47699     -3.60157    -10.75162         0.005195      0.010040     -0.005135
     -8.52279     -3.59434    -10.74926         0.001422      0.004985     -0.001373
     -6.35043     -3.77278     -9.82954         0.002859      0.002290      0.002031
     -1.30464     -3.78001     -9.83190        -0.001747      0.009405      0.005287
     -2.75753     -6.32083     -0.42347         0.007085     -0.003768     -0.006630
     -7.80332     -6.31360     -0.42111         0.003485     -0.001976     -0.000875
     -1.75702     -1.96099     -3.76694        -0.004310     -0.000469     -0.004307
     -6.80282     -1.95376     -3.76458         0.009809      0.010028     -0.004735
     -5.87744     -8.27293    -10.41459        -0.006608     -0.001728      0.000050
     -0.83164     -8.28016    -10.41695        -0.009892     -0.002704      0.006162
     -8.10251     -8.50668    -11.23449        -0.002637     -0.008439      0.007074
     -3.05671     -8.51391    -11.23685         0.002095     -0.006160      0.013430
     -6.19777     -2.72693     -6.59298         0.013186      0.011791     -0.003897
     -1.15197     -2.73416     -6.59534         0.002632      0.003229     -0.006717
     -4.05019     -2.65640     -5.57412        -0.010331      0.005894     -0.002953
     -9.09599     -2.64917     -5.57176        -0.013210     -0.004189     -0.006479
     -7.74271     -7.94494     -8.95670         0.000363     -0.007452     -0.017181
     -2.69692     -7.95217     -8.95905         0.008376      0.006470      0.002054
     -6.65236     -3.71931    -12.21192        -0.003649      0.011671     -0.002409
    -11.69816     -3.71208    -12.20957        -0.003973      0.008044     -0.001846
     -3.20579     -7.70159     -5.87252         0.491876     -0.055601      0.014229
     -8.25159     -7.69436     -5.87016        -0.025038     -0.006724      0.007135
     -5.29729     -7.96804     -6.99722         0.193069      0.046906      0.138084
     -0.25149     -7.97527     -6.99958        -0.009414      0.004298      0.002079
     -3.42168     -2.26779     -2.12783        -0.017956      0.008875     -0.004567
     -8.46747     -2.26056     -2.12547        -0.010674     -0.001565      0.002713
     -1.18226     -1.66358     -1.47624        -0.006339      0.007922     -0.003896
     -6.22806     -1.65635     -1.47388        -0.001702      0.010689     -0.006057
     -4.53082     -4.52589     -9.22871         0.000754     -0.020058     -0.004114
     -9.57662     -4.51866     -9.22636         0.004914     -0.015465     -0.002430
     -2.25449     -3.53680     -5.03512         0.010916     -0.021829      0.003245
     -7.30029     -3.52957     -5.03276         0.002972     -0.028909      0.002926
     -4.66268     -7.28600    -11.78647         0.001607      0.007729      0.005090
     -9.70848     -7.27877    -11.78412         0.006752      0.007463      0.001544
     -4.74431     -2.91043     -0.68492         0.000595     -0.018187      0.003405
      0.30149     -2.91766     -0.68727         0.003708     -0.012714     -0.001167
     -4.71080     -5.62704     -3.21252        -0.022848      0.009270     -0.016822
      0.33499     -5.63427     -3.21488         0.001264      0.022054      0.006232
     -7.06326    -10.29210    -12.70395        -0.000395      0.000620     -0.000316
     -2.01746    -10.29933    -12.70631         0.002162     -0.002646      0.002081
     -4.57345     -9.57468     -8.57656        -0.017639      0.015395      0.011590
      0.47235     -9.58191     -8.57892         0.009386     -0.002057     -0.001620
     -7.00671     -6.56207     -7.36547         0.037996     -0.003251      0.029745
     -1.96091     -6.56930     -7.36783         0.040306      0.037073     -0.047053
     -7.08030     -8.69970     -4.03652         0.027837      0.013248     -0.020409
     -2.03450     -8.70693     -4.03888         0.029722     -0.028535      0.045900
 -----------------------------------------------------------------------------------
    total drift:                                0.002200     -0.009554     -0.000505
```

## Frequencies at the wave vectors that the supercell holds, in THz

(0.500, 0.500, 0.000): 0.81 1.01 1.16 1.23 1.26 1.47 1.59 1.62 1.70 1.79 1.82 1.91 1.95 2.03 2.10 2.21 2.23 2.41 2.55 2.58 2.60 2.69 2.76 2.85 2.88 3.01 3.02 3.33 3.47 3.53 3.79 3.82 3.98 4.21 4.43 4.59 4.82 4.90 5.06 5.48 5.56 5.97 6.21 6.25 6.61 8.13 8.52 8.69 8.79 8.97 9.12 9.43 9.70 9.75 10.14 10.39 10.50 10.61 10.68 10.87 11.00 11.34 11.80 16.90 16.97 17.17 17.66 17.66 17.84 18.41 18.82 18.90 19.15 19.21 19.29 21.61 21.64 21.70 21.71 21.79 21.82 27.94 28.14 28.25 28.43 28.60 28.66 35.25 35.71 35.78 36.24 36.61 36.86 37.10 37.68 37.98 38.32 38.35 39.09

Further known sources of error: the phonons' missing dipole–dipole term.
